# Thermal expansion and heat capacity: LiLaYGe3Se9Cl, polymorph S14

The nominal charges in LiLaYGe3Se9Cl are Li +1, La +3, Y +3, Ge +4, Se -2 and Cl -1.

Thermal expansion and heat capacity of polymorph S14, from harmonic phonons in the learned potential
| At 300 K | Value | Error bar | The bar covers |
| --- | --- | --- | --- |
| Volume expansion, first order (10⁻⁶/K) | 29.1 | ±4.3 | supercell, mesh and strain; the two theories |
| Volume expansion, quasi-harmonic over volume (10⁻⁶/K) | 33.4 | ±4.4 | the two theories; the fit's range |
| Grüneisen parameter, αBV/Cv | 0.42 | ±0.06 | supercell, mesh and strain; the two theories |
| Cp (J/(K mol of atoms)) | 23.60 | ±0.03 | supercell, mesh and strain; the expansion's bar |
| Vibrational entropy (J/(K mol of atoms)) | 37.09 | ±0.01 | supercell, mesh and strain |
| Static bulk modulus (GPa) | 18.3 | ±0.1 | supercell, mesh and strain |
| Bulk modulus, quasi-harmonic over volume (GPa) | 17.8 | ±1.1 | the fit's range |
| Cp (J/(g K)) | 0.315 | ±0.001 | supercell, mesh and strain; the expansion's bar |
| Debye temperature of the hot limit, from the mean square frequency (K) | 341 | not calculated | nothing |

Linear expansion of S14 at 300 K, to first order (10⁻⁶/K)
| Run | Along a | Along b | Along c | Least principal value | Middle | Greatest |
| --- | --- | --- | --- | --- | --- | --- |
| Main | 21.6 | 1.7 | 11.6 | −4.7 | 11.6 | 22.1 |
| Repeated with other settings | 21.5 | 1.5 | 11.7 | −4.8 | 11.7 | 21.9 |

Against temperature
| T (K) | Volume expansion, first order (10⁻⁶/K) | Volume expansion, quasi-harmonic over volume (10⁻⁶/K) | Cp, first order (J/(g K)) | Bulk modulus, quasi-harmonic over volume (GPa) |
| --- | --- | --- | --- | --- |
| 100 | 21.2 | 24.0 | 0.219 | 18.5 |
| 200 | 27.4 | 31.0 | 0.293 | 18.2 |
| 300 | 29.1 | 33.4 | 0.315 | 17.8 |
| 400 | 29.7 | 34.7 | 0.324 | 17.5 |
| 600 | 30.2 | 36.5 | 0.332 | 16.7 |
| 900 | 30.4 | 38.9 | 0.337 | 15.6 |

Sources of the error bar on the first-order volume expansion of S14, added in quadrature
| Source | Arithmetic | Change (10⁻⁶/K) |
| --- | --- | --- |
| supercell, mesh and strain | 28.91 − 29.06 | −0.15 |
| the two theories | 33.37 − 29.06 | 4.31 |

Limits and warnings
No bar covers anharmonicity beyond the quasi-harmonic level or the functional's error.
For Li in S14 41% of the rms force isn't harmonic at 300 K, so that element's motion is rough from there.
No separate long-range electric term is added to the phonons, so the splitting of longitudinal from transverse optical modes is missing at Γ and rough near it.
Values above room temperature assume that the phase survives.

Wall time and hardware
The relaxation and the phonons at rest, under strain and at each volume, with their tests, in the learned potential, for S14 (64 atoms in the cell): 105 s on one H100 and 20 CPU cores, both shared with up to five other calculations.


The route over volume fits a parabola to the phonons' free energy and entropy. On the same volumes, other polynomials give:
| T (K) | Fit | Volume expansion (10⁻⁶/K) | Bulk modulus (GPa) |
| --- | --- | --- | --- |
| 300 | Parabola, as above | 33.4 | 17.8 |
| 300 | Cubic | 37.4 | 16.3 |
| 300 | Quartic | 33.7 | 16.6 |
So these quasi-harmonic values hang on the fit's order, which no bar covers. The higher orders also follow the noise more, so they
  don't replace the parabola's.